# Thermodynamic integration for F1-1: RbMg2Tl4HgI10

Its self-consistent runs, the preliminary ones and those for corrections included. Energies and band edges depend on the cutoff and k-points, and different programs and functionals share no zero
| Program | Functional | Cutoff (eV) | Cell | Å³/atom | k-points | Energy (eV) | Pressure (GPa) | Largest force (eV/Å) |
| --- | --- | --- | --- | --- | --- | --- | --- | --- |
| VASP | r2scan+rvv10 | 600 | Rb2Tl8Mg4Hg2I20 | 39.018 | 6 | −1086.92852 | −0.111 | 0.0596 |
| VASP | r2scan+rvv10 | 600 | Rb4Tl16Mg8Hg4I40 | 48.531 | 2 | −2151.17227 | 0.338 | 3.0154 |
| VASP | r2scan+rvv10 | 600 | Rb4Tl16Mg8Hg4I40 | 56.361 | 2 | −2146.43150 | 0.138 | 3.4123 |
| VASP | r2scan+rvv10 | 600 | Rb2Tl8Mg4Hg2I20 | 54.723 | 3 | −1070.42033 | 0.013 | 2.6396 |
| VASP | r2scan+rvv10 | 600 | Rb4Tl16Mg8Hg4I40 | 40.768 | 2 | −2169.65159 | −0.037 | 1.1969 |
| VASP | r2scan+rvv10 | 600 | Rb4Tl16Mg8Hg4I40 | 60.960 | 2 | −2141.55418 | 0.022 | 4.5247 |
| VASP | r2scan+rvv10 | 600 | Rb4Tl16Mg8Hg4I40 | 55.087 | 2 | −2147.24371 | −0.391 | 3.4401 |
| VASP | r2scan+rvv10 | 600 | Rb2Tl8Mg4Hg2I20 | 50.444 | 3 | −1077.80400 | 0.207 | 2.0558 |
| VASP | r2scan+rvv10 | 600 | Rb4Tl16Mg8Hg4I40 | 43.702 | 2 | −2163.61394 | −0.135 | 1.6970 |
| VASP | r2scan+rvv10 | 600 | Rb4Tl16Mg8Hg4I40 | 58.181 | 2 | −2142.71110 | −0.195 | 3.6069 |
| VASP | r2scan+rvv10 | 600 | Rb4Tl16Mg8Hg4I40 | 45.682 | 2 | −2164.09854 | −0.525 | 1.8564 |
| VASP | r2scan+rvv10 | 600 | Rb2Tl8Mg4Hg2I20 | 41.320 | 3 | −1084.55997 | 0.041 | 1.1575 |
| VASP | r2scan+rvv10 | 600 | Rb4Tl16Mg8Hg4I40 | 42.104 | 2 | −2167.12709 | −0.245 | 1.3004 |
| VASP | r2scan+rvv10 | 600 | Rb4Tl16Mg8Hg4I40 | 58.778 | 2 | −2140.21206 | −0.653 | 2.5364 |
